# Thermal conductivity of the lattice: Na15TaVSbO15, polymorph S7

The nominal charges in Na15TaVSbO15 are Na +1, Ta +5, V +5, Sb +5 and O -2.

Thermal conductivity of the lattice of polymorph S7, from three-phonon and isotope scattering in the learned potential (phono3py, relaxation times, with the terms between branches)
| T (K) | Mean over directions (W/(m K)) | Share from coherence between branches |
| --- | --- | --- |
| 100 | 4.98 | 3% |
| 200 | 2.22 | 15% |
| 300 | 1.66 | 27% |
| 600 | 1.20 | 49% |
| 900 | 1.05 | 61% |

At 300 K, in W/(m K)
| Mean | Error bar | Along a | Along b | Along c | Mean with 30 nm grains |
| --- | --- | --- | --- | --- | --- |
| 1.7 | ±0.3 | 1.24 | 1.61 | 2.18 | 1.25 |

Sources of the error bar of S7, added in quadrature
| Source | Arithmetic | Change (W/(m K)) |
| --- | --- | --- |
| Mesh, carried on to an endless one | (1.659 − 1.534)/(∛(168/60) − 1) | 0.305 |
| Range of the constants | 1.532 − 1.534 | −0.002 |

Diffusivity κ/C and effusivity √(κC) of S7, from the mean conductivity and the harmonic heat capacity
| T (K) | κ (W/(m K)) | C (MJ/(m³ K)) | Diffusivity (mm²/s) | Effusivity (W √s/(m² K)) |
| --- | --- | --- | --- | --- |
| 100 | 4.98 | 1.13 | 4.41 | 2370 |
| 300 | 1.66 | 2.50 | 0.663 | 2040 |
| 600 | 1.20 | 2.89 | 0.414 | 1860 |

The modes of S7 at 300 K, with medians weighted by the heat carried as particles
| Median frequency (THz) | Speed (km/s) | Lifetime (ps) | Mean free path (nm) |
| --- | --- | --- | --- |
| 1.7 | 2.83 | 4.6 | 14 |

Anharmonicity of S7
| T (K) | Width ÷ frequency, capped at 100%, mean by heat capacity | Heat capacity in overdamped modes | Anharmonic share of the rms force |
| --- | --- | --- | --- |
| 100 | 0.7% | 0.0% | 18% |
| 300 | 2.6% | 0.0% | 25% |
| 600 | 5.1% | 0.0% | 33% |

Limits and warnings
The bar is the mean's alone, and covers the mesh and the range of the third-order constants, but those constants weren't tested against DFT for S7. It doesn't cover the harmonic supercell's size, four-phonon scattering, the shift of frequencies with temperature or defects, which may matter more.
For Na in S7 42% of the rms force isn't harmonic at 600 K, so that element's motion is rough from there.
No separate long-range electric term is added to the phonons, so the splitting of longitudinal from transverse optical modes is missing at Γ and rough near it.
The values are for a perfect crystal, and assume that the phase survives at each temperature.

Wall time and hardware
The test of anharmonicity, the third-order constants and phono3py's three runs, in the learned potential, for S7 (33 atoms in the cell): 634 s on one H100 and 20 CPU cores, both shared with up to five other calculations.


The mesh misses the longest sound waves, which its part of the bar doesn't cover. In other structures that left the conductivity
  too low as a rule, most of all when cold.

